# A search for the first reaction for S1: Dy3V3Pb2F32

Its self-consistent runs, the preliminary ones and those for corrections included. Energies and band edges depend on the cutoff and k-points, and different programs and functionals share no zero
| Program | Functional | Cutoff (eV) | Cell | Å³/atom | k-points | Energy (eV) | Pressure (GPa) | Largest force (eV/Å) |
| --- | --- | --- | --- | --- | --- | --- | --- | --- |
| VASP | r2scan+rvv10 (spin) | 500 | V8F40 | 13.393 | 5 | −380.37591 |  | 0.5045 |
| VASP | r2scan+rvv10 | 600 | V8F40 | 12.901 | 4 | −380.45039 | 0.049 | 0.0043 |
| VASP | r2scan+rvv10 | 600 | V8F40 | 12.901 | 15 | −380.45303 | 0.017 | 0.0050 |
| VASP | r2scan+rvv10 (spin, 4f in the core) | 500 | Dy4Pb4F28 | 15.557 | 6 | −542.13805 |  | 0.1907 |
| VASP | r2scan+rvv10 (4f in the core) | 600 | Dy4Pb4F28 | 14.802 | 4 | −542.18633 | 0.037 | 0.0232 |
| VASP | r2scan+rvv10 (4f in the core) | 600 | Dy4Pb4F28 | 14.802 | 14 | −542.18651 | −0.007 | 0.0243 |
| VASP | r2scan+rvv10 (spin) | 500 | F8Pb2 | 13.350 | 9 | −154.47649 |  | 0.0900 |
| VASP | r2scan+rvv10 | 600 | F8Pb2 | 12.942 | 6 | −154.46395 | −0.072 | 0.0076 |
| VASP | r2scan+rvv10 | 600 | F8Pb2 | 12.942 | 27 | −154.46592 | −0.017 | 0.0076 |
| VASP | r2scan+rvv10 (spin) | 500 | Pb1F4 | 15.492 | 12 | −77.02953 |  | 0.0614 |
| VASP | r2scan+rvv10 | 600 | Pb1F4 | 14.198 | 9 | −77.06772 | −0.018 | 0.0001 |
| VASP | r2scan+rvv10 | 600 | Pb1F4 | 14.158 | 12 | −77.06803 | −0.025 | 0.0005 |
| VASP | r2scan+rvv10 | 600 | Pb1F4 | 14.158 | 40 | −77.06818 | 0.029 | 0.0003 |
| VASP | r2scan+rvv10 (spin) | 500 | Si12O26 | 24.976 | 4 | −353.94019 |  | 2.5350 |
| VASP | r2scan+rvv10 (spin) | 600 | Si12O26 | 21.113 | 4 | −354.52089 | −0.011 | 0.0298 |
| VASP | r2scan+rvv10 (spin) | 600 | Si12O26 | 21.029 | 4 | −354.51988 | 0.022 | 0.0149 |
| VASP | r2scan+rvv10 | 500 | Si12O26 | 21.029 | 4 | −350.93817 |  | 1.7850 |
| VASP | r2scan+rvv10 (spin) | 500 | Si12O26 | 21.029 | 4 | −354.55670 |  | 0.0163 |
| VASP | r2scan+rvv10 (spin) | 500 | Si12O26 | 21.029 | 4 | −354.55155 |  | 0.0300 |
| VASP | r2scan+rvv10 (spin) | 500 | Si12O26 | 21.029 | 4 | −354.55269 |  | 0.0210 |
| VASP | r2scan+rvv10 (spin) | 500 | Si12O26 | 21.029 | 4 | −354.55370 |  | 0.0223 |
| VASP | r2scan+rvv10 (spin) | 600 | Si12O26 | 21.029 | 13 | −354.51998 | 0.011 | 0.0148 |
| VASP | r2scan+rvv10 (spin) | 500 | Si12O26 | 24.976 | 7 | −353.94163 |  | 2.5230 |
| VASP | r2scan+rvv10 (spin) | 500 | Si12O26 | 24.976 | 7 | −353.94149 |  | 2.5224 |
| VASP | r2scan+rvv10 (spin) | 500 | Si12O26 | 24.976 | 7 | −353.94225 |  | 2.5099 |
| VASP | r2scan+rvv10 (spin) | 500 | Si12O26 | 24.976 | 7 | −353.94192 |  | 2.5092 |
| VASP | r2scan+rvv10 (spin) | 600 | Si12O26 | 21.079 | 4 | −354.51612 | 0.004 | 0.0342 |
| VASP | r2scan+rvv10 (spin) | 600 | Si12O26 | 21.035 | 4 | −354.51467 | 0.010 | 0.0101 |
| VASP | r2scan+rvv10 (spin) | 500 | Si10O16 | 19.037 | 7 | −242.55733 |  | 0.3786 |
| VASP | r2scan+rvv10 | 600 | Si10O16 | 17.396 | 6 | −242.94296 | −0.148 | 0.3951 |
| VASP | r2scan+rvv10 | 600 | Si10O16 | 17.294 | 7 | −242.96194 | 0.015 | 0.0251 |
| VASP | r2scan+rvv10 | 600 | Si10O16 | 17.294 | 26 | −242.96212 | 0.007 | 0.0260 |
| VASP | r2scan+rvv10 (spin) | 500 | Si3O6 | 12.652 | 13 | −88.07432 |  | 0.0494 |
| VASP | r2scan+rvv10 | 600 | Si3O6 | 12.206 | 7 | −88.09408 | −0.076 | 0.0245 |
| VASP | r2scan+rvv10 | 600 | Si3O6 | 12.206 | 27 | −88.09413 | −0.070 | 0.0245 |
| VASP | r2scan+rvv10 (spin) | 500 | Si3O6 | 12.651 | 13 | −88.07486 |  | 0.0478 |
| VASP | r2scan+rvv10 | 600 | Si3O6 | 12.202 | 7 | −88.09402 | −0.085 | 0.0252 |
| VASP | r2scan+rvv10 | 600 | Si3O6 | 12.202 | 27 | −88.09409 | −0.089 | 0.0248 |
| VASP | r2scan+rvv10 (spin) | 500 | Si6O12 | 12.727 | 9 | −176.09849 |  | 0.1143 |
| VASP | r2scan+rvv10 | 600 | Si6O12 | 12.127 | 9 | −176.16786 | 0.058 | 0.0093 |
| VASP | r2scan+rvv10 | 600 | Si6O12 | 12.127 | 35 | −176.16774 | 0.034 | 0.0099 |
| VASP | r2scan+rvv10 (spin) | 500 | Si1F4 | 17.475 | 8 | −36.79527 |  | 0.0254 |
| VASP | r2scan+rvv10 | 600 | Si1F4 | 14.423 | 7 | −36.85675 | 0.020 | 0.0043 |
| VASP | r2scan+rvv10 | 600 | Si1F4 | 14.460 | 8 | −36.85615 | −0.001 | 0.0003 |
| VASP | r2scan+rvv10 | 600 | Si1F4 | 14.460 | 20 | −36.85609 | −0.088 | 0.0003 |
| VASP | r2scan+rvv10 (spin) | 500 | Si1Pb1F6 | 12.097 | 12 | −106.62931 |  | 0.0433 |
| VASP | r2scan+rvv10 | 600 | Si1Pb1F6 | 11.846 | 12 | −106.63114 | 0.112 | 0.0025 |
| VASP | r2scan+rvv10 | 600 | Si1Pb1F6 | 11.846 | 38 | −106.63112 | 0.053 | 0.0034 |
| VASP | r2scan+rvv10 (spin) | 500 | V2Pb1O2F8 | 14.439 | 19 | −158.44421 |  | 1.2983 |
| VASP | r2scan+rvv10 | 600 | V2Pb1O2F8 | 12.559 | 10 | −158.69573 | 0.099 | 0.0374 |
| VASP | r2scan+rvv10 | 600 | V2Pb1O2F8 | 12.557 | 19 | −158.69548 | 0.009 | 0.0107 |
| VASP | r2scan+rvv10 | 600 | V2Pb1O2F8 | 12.557 | 62 | −158.69528 | −0.013 | 0.0102 |
